# The removal of one atom for S13: RbCu2BO3

Its self-consistent runs, the preliminary ones and those for corrections included. Energies and band edges depend on the cutoff and k-points, and different programs and functionals share no zero
| Program | Functional | Cutoff (eV) | Cell | Å³/atom | k-points | Energy (eV) | Pressure (GPa) | Largest force (eV/Å) |
| --- | --- | --- | --- | --- | --- | --- | --- | --- |
| VASP | r2scan+rvv10 | 600 | Rb4Cu7B4O12 | 18.887 | 6 | −275.59149 | −7.190 | 3.3995 |
| VASP | r2scan+rvv10 (spin) | 600 | Rb4Cu7B4O12 | 18.887 | 6 | −275.68678 | −7.186 | 3.3997 |
| VASP | r2scan+rvv10 (spin) | 600 | Rb4Cu7B4O12 | 18.887 | 6 | −275.68679 | −7.209 | 3.4017 |
| VASP | r2scan+rvv10 (spin) | 600 | Rb4Cu7B4O12 | 17.185 | 6 | −278.08869 | −0.039 | 0.0202 |
| VASP | r2scan+rvv10 (spin) | 600 | Rb4Cu7B4O12 | 17.211 | 6 | −278.08914 | −0.055 | 0.0299 |
| VASP | r2scan+rvv10 (spin) | 600 | Rb4Cu7B4O12 | 17.172 | 6 | −278.08948 | 0.017 | 0.0338 |
| VASP | r2scan+rvv10 (spin) | 600 | Rb4Cu7B4O12 | 17.189 | 6 | −278.08946 | 0.028 | 0.0312 |
| VASP | r2scan+rvv10 (spin) | 600 | Rb4Cu7B4O12 | 17.165 | 6 | −278.08970 | −0.004 | 0.0371 |
| VASP | r2scan+rvv10 (spin) | 600 | Rb4Cu7B4O12 | 17.168 | 6 | −278.08955 | 0.047 | 0.0082 |
| VASP | r2scan+rvv10 (spin) | 600 | Rb4Cu7B4O12 | 17.168 | 13 | −278.09125 | 0.026 | 0.0072 |
| VASP | r2scan+rvv10 | 600 | Rb4Cu8B4O12 | 16.485 | 5 | −288.80395 | 0.037 | 0.0059 |
| VASP | r2scan+rvv10 | 600 | Rb4Cu8B4O12 | 16.485 | 10 | −288.80153 | −0.004 | 0.0057 |
| VASP | r2scan+rvv10 (spin) | 600 | Rb4Cu8B4O12 | 16.446 | 6 | −288.80377 | −0.107 | 0.0066 |
| VASP | r2scan+rvv10 (spin) | 600 | Rb4Cu8B4O12 | 16.434 | 6 | −288.80354 | 0.011 | 0.0271 |
| VASP | r2scan+rvv10 | 600 | Rb4Cu8B4O12 | 16.446 | 13 | −288.80102 | 0.022 | 0.0067 |
